# Raman spectrum: Mn2Si3S9O, polymorph F2

The nominal charges in Mn2Si3S9O are Mn +4, Si +4, S -2 and O -2.

Settings, polymorph F2 of Mn2Si3S9O
Our DFT code, 500 eV, 0 K, no spin–orbit coupling; structure and forces: r²SCAN+rVV10 with a Hubbard U of 3.3 eV on Mn; field response: HSE06
U of 3.3 eV on Mn: the same as in the magnetic calculations, where it is calculated by linear response
state that was run: F2-1
collinear spins, 0.0 μB in the cell: opposed moments (2 Mn up, 2 Mn down), reached from a parallel start; the lowest order of the magnetic calculations needs a larger cell
error bars cover: for a frequency the k-mesh, cutoff, step and force noise, and for areas the k-mesh where a test is given; never the functional's error or temperature
not calculated: resonance, line widths, overtones, longitudinal lines

Strongest Raman lines of a powder at 532 nm and 300 K, with resonance left out, polymorph F2 of Mn2Si3S9O (87 allowed)
cm⁻¹        symmetry  activity seen (Å⁴/amu per primitive cell)  relative area  depolarisation  kinetic energy; motion
379.5       A         370                                        100            0.01            S 83%
470.2       A         368                                        74             0.06            S 81%, Si 19%; stretches S–S and Si–S
44.9        A         4.58                                       49             0.74            S 65%, Mn 21%
369.5       A         121                                        34             0.03            S 91%
97.5 ± 0.1  A         13.4                                       34             0.69            S 68%, Mn 26%
179.0       A         34.5                                       30             0.10            S 56%, Mn 28%
lines that also absorb infrared: a long wave's field mixes them, so the activity seen can be borrowed from neighbours or lost to other frequencies; the depolarisation is the unmixed mode's
backscattering efficiency of the strongest: 114 × 10⁻⁹ per cm and steradian
change of strong lines' areas on another k-mesh: 4% at 380 cm⁻¹, 14% at 440 cm⁻¹ (not converged)
laser: 2.33 eV; gap on the k-mesh: 2.50 eV (direct 2.55 eV) in r²SCAN+rVV10+U, 3.15 eV in HSE06 on the mesh of the field's run

Wall time and hardware
Our DFT code, HSE06 with spin, ε∞ of a frozen mode: 30 atoms (P1 at rest), 3×2×2 k-points, 500 eV, 128 s (median of 174 runs) on one NVIDIA H100 GPU
Our DFT code, HSE06 with spin, ε∞ of a frozen mode, from a finer mesh: 30 atoms (P1 at rest), 3×3×2 k-points, 500 eV, 3.0 min (median of 4 runs) on one NVIDIA H100 GPU

Further known sources of error: the mesh of k-points or wave vectors.
